# More states and competing phases in DFT: CaTi2V4O15

DFT here is VASP in r²SCAN+rVV10.

S2, as DFT relaxed it:
C2; a 14.833, b 3.642, c 20.740, α 90.0, β 98.3, γ 90.0
Ca 4c 0.791 0.724 0.886
Ti 4c 0.669 0.225 0.524
Ti 4c 0.995 0.727 0.625
V 4c 0.607 0.224 0.941
V 4c 0.616 0.729 0.725
V 4c 0.980 0.224 0.847
V 4c 0.793 0.697 0.627
O 4c 0.771 0.224 0.607
O 4c 0.572 0.225 0.563
O 4c 0.709 0.725 0.530
O 4c 0.868 0.224 0.849
O 4c 0.585 0.227 0.711
O 4c 0.715 0.224 0.927
O 4c 0.579 0.724 0.922
O 4c 0.880 0.707 0.684
O 4c 0.503 0.224 0.869
O 4c 0.883 0.730 0.565
O 4c 0.894 0.724 0.981
O 4c 0.999 0.225 0.772
O 4c 0.697 0.731 0.671
O 4c 0.679 0.727 0.795
O 4c 0.506 0.725 0.644
Ca has 6 O at 2.31–2.36 Å.

The relaxation of S2 on the coarser k-mesh, printed by the script:
step   energy/eV  volume/Å³  force/(eV/Å)  pressure/GPa  cycles
   1  -508.47236    560.645        0.6031          -0.8      12
   2  -508.54963    558.747        0.4459        -0.482      15
   3  -508.57608    552.821        0.2423         0.382      15
   4  -508.60127    554.394        0.0774         0.123      14
   5  -508.60304    554.666        0.0819        -0.143      14
   6  -508.60572    554.356        0.0373          0.04      14

VASP's OSZICAR for S2, on the final 7×3×1 k-mesh:
       N       E                     dE             d eps       ncg     rms          rms(c)
DAV:   1    -0.510604730670E+03   -0.51060E+03   -0.11421E+01  9220   0.347E+01    0.101E+01
DAV:   2    -0.510795214318E+03   -0.19048E+00   -0.82818E+00  9260   0.459E+01    0.132E+01
DAV:   3    -0.508604287912E+03    0.21909E+01   -0.22221E+00  9316   0.310E+01    0.173E+00
DAV:   4    -0.508626403406E+03   -0.22115E-01   -0.48321E-01  9468   0.566E+00    0.109E+00
DAV:   5    -0.508625093628E+03    0.13098E-02   -0.71510E-02  9428   0.305E+00    0.705E-01
DAV:   6    -0.508622445692E+03    0.26479E-02   -0.18387E-02  9252   0.166E+00    0.395E-01
DAV:   7    -0.508622530999E+03   -0.85307E-04   -0.78601E-03  9524   0.703E-01    0.164E-01
DAV:   8    -0.508622620721E+03   -0.89722E-04   -0.18693E-03  9236   0.418E-01    0.874E-02
DAV:   9    -0.508622645973E+03   -0.25251E-04   -0.65308E-04  8892   0.273E-01    0.503E-02
DAV:  10    -0.508622626156E+03    0.19817E-04   -0.16628E-04  6980   0.148E-01    0.220E-02
DAV:  11    -0.508622630487E+03   -0.43313E-05   -0.43303E-05  4931   0.667E-02
   1 F= -.50862263E+03 E0= -.50862263E+03  d E =-.245664E-15

S4, as DFT relaxed it:
C2/m; a 9.358, b 3.650, c 15.552, α 90.0, β 104.8, γ 90.0
Ca 2c 0.500 0.500 0.500
Ti 4i 0.811 0.500 0.940
V 4i 0.591 0.500 0.772
V 4i 0.356 0.000 0.651
O 4i 0.674 0.500 0.636
O 4i 0.394 0.500 0.680
O 4i 0.615 0.000 0.450
O 4i 0.217 0.500 0.188
O 4i 0.446 0.000 0.262
O 4i 0.232 0.000 0.049
O 4i 0.553 0.500 0.867
O 2b 0.000 0.500 0.000
Ca has 6 O at 2.32–2.35 Å; Ti has 5 O at 1.78–2.01 Å, not counting any longer bonds; Ti–V contacts of 2.88 Å; Ti–Ti contacts of 3.03 Å.

The relaxation of S4 on the coarser k-mesh, printed by the script:
step   energy/eV  volume/Å³  force/(eV/Å)  pressure/GPa  cycles
   1   -254.3179    265.275        0.4486        -0.969      12
   2  -254.33869    259.977        0.3974        -0.105      14
   3  -254.35454    255.836        0.1503         0.286      15
   4  -254.35951    257.725        0.0676         0.213      13
   5   -254.3605    257.985        0.0392        -0.019      13
   6  -254.35974    256.779        0.0271         0.088      12

VASP's OSZICAR for S4, on the final 7×5×2 k-mesh:
       N       E                     dE             d eps       ncg     rms          rms(c)
DAV:   1    -0.255199318122E+03   -0.25520E+03   -0.52992E+00 15256   0.345E+01    0.669E+00
DAV:   2    -0.255327362835E+03   -0.12804E+00   -0.33408E+00 15368   0.434E+01    0.882E+00
DAV:   3    -0.254363435712E+03    0.96393E+00   -0.91685E-01 15312   0.280E+01    0.128E+00
DAV:   4    -0.254364356972E+03   -0.92126E-03   -0.20852E-01 15992   0.424E+00    0.740E-01
DAV:   5    -0.254365819493E+03   -0.14625E-02   -0.29699E-02 15656   0.244E+00    0.511E-01
DAV:   6    -0.254364682850E+03    0.11366E-02   -0.64491E-03 15384   0.161E+00    0.289E-01
DAV:   7    -0.254364513325E+03    0.16953E-03   -0.22448E-03 15712   0.686E-01    0.960E-02
DAV:   8    -0.254364520658E+03   -0.73327E-05   -0.68917E-04 15464   0.308E-01    0.324E-02
DAV:   9    -0.254364525761E+03   -0.51032E-05   -0.12921E-04 13584   0.117E-01    0.140E-02
DAV:  10    -0.254364524220E+03    0.15405E-05   -0.15256E-05  8424   0.552E-02
   1 F= -.25436452E+03 E0= -.25436452E+03  d E =-.190110E-11

S9, as DFT relaxed it:
P-1; a 3.615, b 7.655, c 20.328, α 98.1, β 95.0, γ 103.4
Ca 2i 0.000 0.894 0.605
Ti 2i 0.815 0.160 0.976
Ti 2i 0.939 0.503 0.872
V 2i 0.680 0.297 0.556
V 2i 0.266 0.253 0.769
V 2i 0.358 0.563 0.650
V 2i 0.112 0.906 0.868
O 2i 0.670 0.952 0.890
O 2i 0.893 0.353 0.936
O 2i 0.273 0.080 0.970
O 2i 0.478 0.791 0.664
O 2i 0.804 0.319 0.783
O 2i 0.586 0.089 0.575
O 2i 0.830 0.539 0.618
O 2i 0.002 0.728 0.811
O 2i 0.217 0.353 0.575
O 2i 0.088 0.729 0.933
O 2i 0.370 0.723 0.527
O 2i 0.355 0.487 0.720
O 2i 0.215 0.094 0.823
O 2i 0.166 0.127 0.696
O 2i 0.416 0.479 0.851
Ca has 8 O at 2.32–2.70 Å.

The relaxation of S9 on the coarser k-mesh, printed by the script:
step   energy/eV  volume/Å³  force/(eV/Å)  pressure/GPa  cycles
   1  -508.27499    542.485         0.605        -0.852      12
   2  -508.27184    532.684        0.5953         0.537      14
   3  -508.35056    539.235        0.4151         -0.26      15
   4  -508.35417     535.94        0.2969         0.435      15
   5  -508.38961     536.69        0.1057         0.276      14
   6  -508.39322    538.686        0.1172        -0.194      14
   7  -508.39925    537.517        0.0252         0.083      13

VASP's OSZICAR for S9, on the final 7×3×2 k-mesh:
       N       E                     dE             d eps       ncg     rms          rms(c)
DAV:   1    -0.510756196544E+03   -0.51076E+03   -0.11762E+01 18528   0.366E+01    0.109E+01
DAV:   2    -0.511039578158E+03   -0.28338E+00   -0.94259E+00 18592   0.497E+01    0.145E+01
DAV:   3    -0.508391934394E+03    0.26476E+01   -0.25312E+00 18560   0.337E+01    0.172E+00
DAV:   4    -0.508420811520E+03   -0.28877E-01   -0.55186E-01 19016   0.573E+00    0.109E+00
DAV:   5    -0.508419398058E+03    0.14135E-02   -0.68060E-02 18768   0.284E+00    0.752E-01
DAV:   6    -0.508416259228E+03    0.31388E-02   -0.18044E-02 18696   0.170E+00    0.442E-01
DAV:   7    -0.508415876354E+03    0.38287E-03   -0.81244E-03 18680   0.793E-01    0.183E-01
DAV:   8    -0.508415987013E+03   -0.11066E-03   -0.23302E-03 18616   0.419E-01    0.104E-01
DAV:   9    -0.508416000220E+03   -0.13206E-04   -0.80437E-04 18024   0.305E-01    0.624E-02
DAV:  10    -0.508415972647E+03    0.27573E-04   -0.18772E-04 14432   0.158E-01    0.270E-02
DAV:  11    -0.508415974857E+03   -0.22102E-05   -0.50730E-05 10552   0.664E-02
   1 F= -.50841597E+03 E0= -.50841597E+03  d E =-.224582E-11

S18, as DFT relaxed it:
P1; a 5.015, b 7.221, c 15.145, α 96.9, β 90.4, γ 109.2
Ca 0.124 0.682 0.508
Ca 0.686 0.153 0.493
Ti 0.387 0.736 0.925
Ti 0.186 0.747 0.758
Ti 0.432 0.102 0.061
Ti 0.919 0.228 0.941
V 0.617 0.555 0.650
V 0.197 0.279 0.353
V 0.167 0.569 0.225
V 0.664 0.256 0.773
V 0.122 0.068 0.649
V 0.691 0.768 0.353
V 0.920 0.608 0.054
V 0.654 0.077 0.232
O 0.846 0.142 0.636
O 0.925 0.800 0.665
O 0.120 0.360 0.453
O 0.692 0.474 0.550
O 0.969 0.694 0.362
O 0.885 0.035 0.334
O 0.391 0.151 0.189
O 0.945 0.327 0.264
O 0.224 0.821 0.053
O 0.109 0.809 0.870
O 0.767 0.013 0.138
O 0.610 0.004 0.959
O 0.673 0.665 0.006
O 0.473 0.676 0.811
O 0.378 0.016 0.736
O 0.358 0.651 0.636
O 0.396 0.316 0.685
O 0.592 0.813 0.456
O 0.225 0.023 0.547
O 0.450 0.182 0.366
O 0.415 0.520 0.318
O 0.899 0.641 0.177
O 0.449 0.821 0.262
O 0.748 0.331 0.049
O 0.565 0.322 0.868
O 0.288 0.497 0.136
O 0.100 0.507 0.956
O 0.178 0.164 0.000
O 0.930 0.177 0.814
O 0.872 0.498 0.735
Ca has 7 O at 2.31–2.76 Å; Ti–Ti contacts of 2.73–3.02 Å; Ti–V contacts of 2.86–2.90 Å.

The relaxation of S18 on the coarser k-mesh, printed by the script:
step   energy/eV  volume/Å³  force/(eV/Å)  pressure/GPa  cycles
   1  -508.36332    524.197        0.4731        -0.838      12
   2  -508.38782    515.772        0.4588        -0.261      14
   3  -508.41381     511.17        0.1371         0.233      15
   4  -508.40267     513.98         0.244         0.072      15
   5   -508.4219    515.819         0.126        -0.069      15
   6  -508.43344    514.217        0.0882         0.024      13
   7  -508.43609    513.542        0.0624         0.036      13
   8  -508.43652    513.578        0.0385         0.043      13

VASP's OSZICAR for S18, on the final 5×4×2 k-mesh:
       N       E                     dE             d eps       ncg     rms          rms(c)
DAV:   1    -0.510530229122E+03   -0.51053E+03   -0.11390E+01 18480   0.369E+01    0.105E+01
DAV:   2    -0.510903354522E+03   -0.37313E+00   -0.89808E+00 18288   0.489E+01    0.142E+01
DAV:   3    -0.508434195975E+03    0.24692E+01   -0.25481E+00 18672   0.338E+01    0.189E+00
DAV:   4    -0.508446999613E+03   -0.12804E-01   -0.59178E-01 18928   0.594E+00    0.126E+00
DAV:   5    -0.508438367415E+03    0.86322E-02   -0.75253E-02 19128   0.292E+00    0.659E-01
DAV:   6    -0.508438021814E+03    0.34560E-03   -0.19672E-02 18480   0.133E+00    0.406E-01
DAV:   7    -0.508437952324E+03    0.69490E-04   -0.92595E-03 18384   0.104E+00    0.160E-01
DAV:   8    -0.508438175742E+03   -0.22342E-03   -0.23642E-03 18968   0.407E-01    0.985E-02
DAV:   9    -0.508438159206E+03    0.16537E-04   -0.64311E-04 17408   0.305E-01    0.530E-02
DAV:  10    -0.508438161513E+03   -0.23075E-05   -0.17438E-04 15168   0.119E-01    0.358E-02
DAV:  11    -0.508438160811E+03    0.70191E-06   -0.35788E-05  9672   0.622E-02
   1 F= -.50843816E+03 E0= -.50843816E+03  d E =-.212411E-33

S34, as DFT relaxed it:
P1; a 3.621, b 7.682, c 20.905, α 87.5, β 85.2, γ 76.6
Ca 0.346 0.190 0.886
Ca 0.475 0.721 0.106
Ti 0.180 0.926 0.513
Ti 0.938 0.312 0.610
Ti 0.865 0.592 0.466
Ti 0.104 0.203 0.369
V 0.992 0.820 0.967
V 0.493 0.106 0.704
V 0.646 0.591 0.885
V 0.769 0.708 0.620
V 0.525 0.410 0.265
V 0.205 0.299 0.068
V 0.315 0.793 0.363
V 0.780 0.064 0.157
O 0.225 0.753 0.600
O 0.056 0.138 0.552
O 0.711 0.854 0.524
O 0.765 0.371 0.866
O 0.973 0.161 0.691
O 0.125 0.605 0.914
O 0.530 0.746 0.965
O 0.817 0.547 0.672
O 0.925 0.000 0.919
O 0.855 0.517 0.555
O 0.262 0.258 0.993
O 0.460 0.098 0.781
O 0.607 0.897 0.674
O 0.617 0.710 0.821
O 0.434 0.297 0.636
O 0.286 0.079 0.128
O 0.089 0.522 0.077
O 0.714 0.259 0.091
O 0.256 0.959 0.311
O 0.064 0.365 0.283
O 0.986 0.383 0.429
O 0.818 0.765 0.388
O 0.880 0.844 0.171
O 0.328 0.670 0.463
O 0.927 0.880 0.043
O 0.178 0.008 0.429
O 0.436 0.600 0.319
O 0.697 0.169 0.226
O 0.602 0.225 0.350
O 0.511 0.518 0.198
Ca has 6 or 8 O at 2.29–2.73 Å; Ti–V contacts of 2.97 Å.

The relaxation of S34 on the coarser k-mesh, printed by the script:
step   energy/eV  volume/Å³  force/(eV/Å)  pressure/GPa  cycles
   1  -507.91769    567.746        0.6335        -0.822      13
   2  -507.88677    556.545        0.6584         0.482      15
   3  -507.98463    563.099        0.3697        -0.025      15
   4  -507.98844    563.673        0.3613          0.18      15
   5  -508.00709    563.244        0.1205           0.1      14
   6  -507.99789    563.983        0.3572        -0.172      14
   7  -508.01074    563.291        0.0549         0.108      14
   8  -508.01124    563.792        0.0975        -0.064      14
   9  -508.01243    563.424        0.0252         0.021      15

VASP's OSZICAR for S34, on the final 7×3×1 k-mesh:
       N       E                     dE             d eps       ncg     rms          rms(c)
DAV:   1    -0.510060920893E+03   -0.51006E+03   -0.11664E+01  9212   0.344E+01    0.103E+01
DAV:   2    -0.510320896904E+03   -0.25998E+00   -0.92837E+00  9188   0.472E+01    0.135E+01
DAV:   3    -0.507999113396E+03    0.23218E+01   -0.24637E+00  9276   0.315E+01    0.165E+00
DAV:   4    -0.508032819348E+03   -0.33706E-01   -0.54446E-01  9340   0.583E+00    0.103E+00
DAV:   5    -0.508030499807E+03    0.23195E-02   -0.67061E-02  9500   0.248E+00    0.673E-01
DAV:   6    -0.508029192832E+03    0.13070E-02   -0.21521E-02  9412   0.171E+00    0.478E-01
DAV:   7    -0.508028180859E+03    0.10120E-02   -0.87532E-03  9468   0.999E-01    0.199E-01
DAV:   8    -0.508028443532E+03   -0.26267E-03   -0.34922E-03  9596   0.578E-01    0.115E-01
DAV:   9    -0.508028497512E+03   -0.53980E-04   -0.10239E-03  9148   0.321E-01    0.607E-02
DAV:  10    -0.508028500473E+03   -0.29613E-05   -0.27192E-04  7956   0.158E-01    0.272E-02
DAV:  11    -0.508028520963E+03   -0.20490E-04   -0.74130E-05  5891   0.760E-02    0.181E-02
DAV:  12    -0.508028533322E+03   -0.12359E-04   -0.14836E-05  4204   0.631E-02
   1 F= -.50802853E+03 E0= -.50802853E+03  d E =-.107849E-10

S37, as DFT relaxed it:
P1; a 3.610, b 7.661, c 20.444, α 92.4, β 90.0, γ 103.6
Ca 0.132 0.515 0.071
Ca 0.893 0.034 0.839
Ti 0.706 0.661 0.438
Ti 0.893 0.043 0.338
Ti 0.640 0.528 0.592
Ti 0.833 0.913 0.596
V 0.840 0.930 0.030
V 0.263 0.837 0.231
V 0.465 0.175 0.121
V 0.107 0.461 0.335
V 0.028 0.304 0.488
V 0.454 0.155 0.684
V 0.571 0.392 0.939
V 0.183 0.614 0.855
O 0.617 0.481 0.360
O 0.807 0.868 0.400
O 0.166 0.581 0.434
O 0.569 0.391 0.142
O 0.807 0.875 0.252
O 0.727 0.707 0.040
O 0.953 0.154 0.093
O 0.016 0.282 0.285
O 0.361 0.971 0.054
O 0.994 0.238 0.406
O 0.544 0.337 0.018
O 0.412 0.064 0.191
O 0.200 0.643 0.288
O 0.205 0.717 0.164
O 0.382 0.022 0.319
O 0.480 0.209 0.892
O 0.676 0.601 0.884
O 0.110 0.470 0.939
O 0.737 0.721 0.648
O 0.926 0.099 0.670
O 0.932 0.112 0.523
O 0.110 0.468 0.570
O 0.290 0.829 0.832
O 0.565 0.379 0.495
O 0.856 0.962 0.952
O 0.743 0.733 0.528
O 0.561 0.370 0.664
O 0.444 0.135 0.763
O 0.367 0.982 0.606
O 0.114 0.478 0.793
Ca has 7 or 9 O at 2.36–2.74 Å; Ti has 5 or 6 O at 1.76–2.16 Å, not counting any longer bonds; Ti–Ti contacts of 2.87 Å.

The relaxation of S37 on the coarser k-mesh, printed by the script:
step   energy/eV  volume/Å³  force/(eV/Å)  pressure/GPa  cycles
   1  -508.01972    553.439        0.5308        -0.838      13
   2  -508.00931    543.043        0.5499         0.465      14
   3  -508.10064    549.062        0.1437         0.087      14
   4  -508.10325    548.913        0.0646         0.125      14
   5  -508.10464    548.859          0.07         0.098      14
   6  -508.10468     549.04        0.0326         0.046      14

VASP's OSZICAR for S37, on the final 7×3×1 k-mesh:
       N       E                     dE             d eps       ncg     rms          rms(c)
DAV:   1    -0.510814128609E+03   -0.51081E+03   -0.12645E+01  9196   0.390E+01    0.116E+01
DAV:   2    -0.510985520101E+03   -0.17139E+00   -0.12098E+01  9292   0.536E+01    0.152E+01
DAV:   3    -0.508100474835E+03    0.28850E+01   -0.31865E+00  9300   0.360E+01    0.187E+00
DAV:   4    -0.508126750670E+03   -0.26276E-01   -0.70239E-01  9500   0.686E+00    0.116E+00
DAV:   5    -0.508122132068E+03    0.46186E-02   -0.93418E-02  9532   0.302E+00    0.763E-01
DAV:   6    -0.508119414627E+03    0.27174E-02   -0.29531E-02  9388   0.201E+00    0.489E-01
DAV:   7    -0.508118762614E+03    0.65201E-03   -0.11700E-02  9540   0.101E+00    0.239E-01
DAV:   8    -0.508118986807E+03   -0.22419E-03   -0.55078E-03  9316   0.793E-01    0.151E-01
DAV:   9    -0.508118989836E+03   -0.30287E-05   -0.13770E-03  9348   0.353E-01    0.820E-02
DAV:  10    -0.508118943851E+03    0.45985E-04   -0.39085E-04  8196   0.203E-01    0.270E-02
DAV:  11    -0.508118953140E+03   -0.92885E-05   -0.11979E-04  6940   0.901E-02
   1 F= -.50811895E+03 E0= -.50811895E+03  d E =-.124009E-40

S75, as DFT relaxed it:
P1; a 5.016, b 7.203, c 15.105, α 96.3, β 93.8, γ 109.7
Ca 0.428 0.744 0.488
Ca 0.497 0.265 0.505
Ti 0.843 0.194 0.084
Ti 0.376 0.180 0.234
Ti 0.367 0.821 0.940
Ti 0.759 0.668 0.060
V 0.002 0.865 0.345
V 0.926 0.144 0.648
V 0.600 0.848 0.771
V 0.344 0.662 0.225
V 0.995 0.355 0.345
V 0.936 0.656 0.646
V 0.359 0.310 0.938
V 0.609 0.355 0.768
O 0.646 0.273 0.362
O 0.050 0.618 0.325
O 0.748 0.064 0.546
O 0.183 0.945 0.446
O 0.279 0.731 0.631
O 0.868 0.391 0.668
O 0.268 0.758 0.809
O 0.634 0.099 0.736
O 0.410 0.087 0.929
O 0.158 0.148 0.130
O 0.780 0.909 0.868
O 0.649 0.931 0.047
O 0.053 0.268 0.979
O 0.731 0.246 0.196
O 0.295 0.904 0.254
O 0.659 0.789 0.360
O 0.040 0.113 0.311
O 0.760 0.607 0.544
O 0.166 0.405 0.448
O 0.270 0.235 0.634
O 0.910 0.904 0.686
O 0.283 0.302 0.815
O 0.641 0.602 0.732
O 0.478 0.598 0.958
O 0.109 0.572 0.137
O 0.813 0.426 0.860
O 0.638 0.387 0.041
O 0.064 0.766 0.001
O 0.670 0.719 0.181
O 0.326 0.432 0.270
Ca has 6 O at 2.30–2.38 Å; Ti–V contacts of 2.87 Å.

The relaxation of S75 on the coarser k-mesh, printed by the script:
step   energy/eV  volume/Å³  force/(eV/Å)  pressure/GPa  cycles
   1  -508.24455     517.13        0.5436        -0.835      12
   2  -508.26887    507.332        0.5662        -0.153      15
   3   -508.3192    503.475        0.2999         0.434      15
   4  -508.33493    506.974        0.2317          0.27      14
   5  -508.33904    508.697        0.0888        -0.144      14
   6  -508.34717    506.674        0.1174        -0.021      14
   7  -508.34931    505.475        0.1614         0.233      14
   8  -508.36148    507.376        0.1714         0.083      14
   9  -508.37395    508.261        0.2081        -0.092      15
  10  -508.36992    508.056        0.2839        -0.149      15
  11  -508.38635    507.405        0.1127        -0.034      14
  12  -508.38499    507.418        0.1187         0.017      14
  13  -508.39064    507.314        0.0512         0.106      14
  14  -508.39112    507.504        0.0866        -0.008      14
  15  -508.39253    507.428        0.0188         0.068      15

VASP's OSZICAR for S75, on the final 5×4×2 k-mesh:
       N       E                     dE             d eps       ncg     rms          rms(c)
DAV:   1    -0.510397795577E+03   -0.51040E+03   -0.11524E+01 18480   0.365E+01    0.102E+01
DAV:   2    -0.510693990108E+03   -0.29619E+00   -0.88530E+00 18296   0.480E+01    0.136E+01
DAV:   3    -0.508385261500E+03    0.23087E+01   -0.25026E+00 18856   0.329E+01    0.179E+00
DAV:   4    -0.508407194016E+03   -0.21933E-01   -0.56990E-01 19112   0.586E+00    0.119E+00
DAV:   5    -0.508402111059E+03    0.50830E-02   -0.75580E-02 19096   0.287E+00    0.662E-01
DAV:   6    -0.508401537683E+03    0.57338E-03   -0.18357E-02 18544   0.140E+00    0.421E-01
DAV:   7    -0.508401365221E+03    0.17246E-03   -0.85237E-03 18592   0.958E-01    0.165E-01
DAV:   8    -0.508401587210E+03   -0.22199E-03   -0.25544E-03 19040   0.433E-01    0.989E-02
DAV:   9    -0.508401573616E+03    0.13594E-04   -0.61904E-04 17232   0.278E-01    0.523E-02
DAV:  10    -0.508401571686E+03    0.19301E-05   -0.16309E-04 14256   0.122E-01    0.356E-02
DAV:  11    -0.508401571241E+03    0.44482E-06   -0.37067E-05  9568   0.640E-02
   1 F= -.50840157E+03 E0= -.50840157E+03  d E =-.148202E-35
